# A search for the first reaction for F1-1: K3Na7Li8Si6O3F36

Its self-consistent runs, the preliminary ones and those for corrections included. Energies and band edges depend on the cutoff and k-points, and different programs and functionals share no zero
| Program | Functional | Cutoff (eV) | Cell | Å³/atom | k-points | Energy (eV) | Pressure (GPa) | Largest force (eV/Å) |
| --- | --- | --- | --- | --- | --- | --- | --- | --- |
| VASP | r2scan+rvv10 (spin) | 500 | Li1F1 | 8.176 | 20 | −13.27824 |  | 0.0000 |
| VASP | r2scan+rvv10 | 600 | Li1F1 | 7.865 | 16 | −13.28396 | 0.098 | 0.0000 |
| VASP | r2scan+rvv10 | 600 | Li1F1 | 7.865 | 56 | −13.28395 | −0.220 | 0.0000 |
| VASP | r2scan+rvv10 (spin) | 500 | Na1F1 | 12.387 | 16 | −12.08489 |  | 0.0000 |
| VASP | r2scan+rvv10 | 600 | Na1F1 | 11.807 | 10 | −12.09076 | −0.020 | 0.0000 |
| VASP | r2scan+rvv10 | 600 | Na1F1 | 11.807 | 35 | −12.09080 | 0.127 | 0.0000 |
| VASP | r2scan+rvv10 (spin) | 500 | Si3O6 | 12.652 | 13 | −88.07432 |  | 0.0494 |
| VASP | r2scan+rvv10 | 600 | Si3O6 | 12.206 | 7 | −88.09408 | −0.076 | 0.0245 |
| VASP | r2scan+rvv10 | 600 | Si3O6 | 12.206 | 27 | −88.09413 | −0.070 | 0.0245 |
| VASP | r2scan+rvv10 (spin) | 500 | K4Si2F12 | 13.793 | 8 | −145.88964 |  | 0.0927 |
| VASP | r2scan+rvv10 | 600 | K4Si2F12 | 13.277 | 6 | −145.90133 | 0.106 | 0.0074 |
| VASP | r2scan+rvv10 | 600 | K4Si2F12 | 13.277 | 21 | −145.90154 | 0.073 | 0.0069 |
| VASP | r2scan+rvv10 | 600 | O1H2 | 650.000 | 1 | −15.06425 | −0.002 | 0.0013 |
| VASP | r2scan+rvv10 | 600 | O1H2 | 650.000 | 1 | −15.06426 | −0.002 | 0.0012 |
| VASP | r2scan+rvv10 (spin) | 500 | H24O12 | 7.553 | 6 | −189.25167 |  | 0.1471 |
| VASP | r2scan+rvv10 | 600 | H24O12 | 7.623 | 6 | −189.36404 | 0.038 | 0.0119 |
| VASP | r2scan+rvv10 | 600 | H24O12 | 7.623 | 16 | −189.36342 | −0.243 | 0.0127 |
| VASP | r2scan+rvv10 (spin) | 500 | H24O12 | 7.799 | 6 | −189.14530 |  | 0.1302 |
| VASP | r2scan+rvv10 | 600 | H24O12 | 7.701 | 6 | −189.29033 | 0.054 | 0.0072 |
| VASP | r2scan+rvv10 | 600 | H24O12 | 7.701 | 18 | −189.29000 | −0.189 | 0.0077 |
| VASP | r2scan+rvv10 (spin) | 500 | H8O4 | 6.227 | 12 | −63.04217 |  | 0.1829 |
| VASP | r2scan+rvv10 | 600 | H8O4 | 6.064 | 12 | −63.09340 | 0.126 | 0.0226 |
| VASP | r2scan+rvv10 | 600 | H8O4 | 6.064 | 40 | −63.09294 | −0.169 | 0.0225 |
| VASP | r2scan+rvv10 (spin) | 500 | K4H32O16F4 | 10.763 | 6 | −320.11839 |  | 0.1766 |
| VASP | r2scan+rvv10 | 600 | K4H32O16F4 | 10.187 | 4 | −320.36144 | 0.072 | 0.0201 |
| VASP | r2scan+rvv10 | 600 | K4H32O16F4 | 10.187 | 20 | −320.36434 | −0.034 | 0.0169 |
| VASP | r2scan+rvv10 (spin) | 500 | H14F2O6 | 7.705 | 14 | −114.17905 |  | 0.1921 |
| VASP | r2scan+rvv10 | 600 | H14F2O6 | 7.150 | 10 | −114.27501 | 0.053 | 0.0278 |
| VASP | r2scan+rvv10 | 600 | H14F2O6 | 7.150 | 46 | −114.27410 | −0.121 | 0.0277 |
| VASP | r2scan+rvv10 (spin) | 500 | K4Na4Si4F24 | 13.726 | 6 | −270.50140 |  | 0.0888 |
| VASP | r2scan+rvv10 | 600 | K4Na4Si4F24 | 12.989 | 6 | −270.53371 | −0.015 | 0.0204 |
| VASP | r2scan+rvv10 | 600 | K4Na4Si4F24 | 12.989 | 16 | −270.53481 | −0.020 | 0.0191 |
| VASP | r2scan+rvv10 (spin) | 500 | Na4Si2H24O18 | 8.789 | 6 | −286.04745 |  | 0.2084 |
| VASP | r2scan+rvv10 | 600 | Na4Si2H24O18 | 8.277 | 5 | −286.31712 | 0.026 | 0.0206 |
| VASP | r2scan+rvv10 | 600 | Na4Si2H24O18 | 8.277 | 21 | −286.31800 | −0.124 | 0.0217 |
